# A search for the first reaction for F1-1: Na4SrTe2F2

Its self-consistent runs, the preliminary ones and those for corrections included. Energies and band edges depend on the cutoff and k-points, and different programs and functionals share no zero
| Program | Functional | Cutoff (eV) | Cell | Å³/atom | k-points | Energy (eV) | Pressure (GPa) | Largest force (eV/Å) |
| --- | --- | --- | --- | --- | --- | --- | --- | --- |
| VASP | r2scan+rvv10 (spin) | 500 | Sr1F2 | 16.284 | 10 | −38.01568 |  | 0.0000 |
| VASP | r2scan+rvv10 | 600 | Sr1F2 | 15.960 | 8 | −38.01176 | 0.040 | 0.0000 |
| VASP | r2scan+rvv10 | 600 | Sr1F2 | 15.960 | 22 | −38.01267 | 0.046 | 0.0000 |
| VASP | r2scan+rvv10 (spin) | 500 | Sr1Te1 | 37.792 | 8 | −48.85987 |  | 0.0000 |
| VASP | r2scan+rvv10 | 600 | Sr1Te1 | 37.225 | 8 | −48.86227 | −0.003 | 0.0000 |
| VASP | r2scan+rvv10 | 600 | Sr1Te1 | 37.225 | 20 | −48.87360 | −0.071 | 0.0000 |
| VASP | r2scan+rvv10 (spin) | 500 | Na3Te1F1 | 20.095 | 8 | −47.29690 |  | 0.0000 |
| VASP | r2scan+rvv10 | 600 | Na3Te1F1 | 19.891 | 6 | −47.28407 | −0.008 | 0.0000 |
| VASP | r2scan+rvv10 | 600 | Na3Te1F1 | 19.891 | 19 | −47.29899 | 0.017 | 0.0000 |
| VASP | r2scan+rvv10 (spin) | 500 | Ca10F5 | 28.522 | 6 | −161.09037 |  | 0.1513 |
| VASP | r2scan+rvv10 (spin) | 600 | Ca10F5 | 28.144 | 13 | −161.16103 | 0.004 | 0.0226 |
| VASP | r2scan+rvv10 | 500 | Ca10F5 | 28.144 | 21 | −160.84788 |  | 0.0896 |
| VASP | r2scan+rvv10 (spin) | 500 | Ca10F5 | 28.144 | 21 | −161.13149 |  | 0.0376 |
| VASP | r2scan+rvv10 (spin) | 600 | Ca10F5 | 28.144 | 36 | −161.15329 | −0.014 | 0.0392 |
| VASP | r2scan+rvv10 (spin) | 500 | Ca2F6 | 11.819 | 18 | −65.28829 |  | 0.0969 |
| VASP | r2scan+rvv10 (spin) | 600 | Ca2F6 | 11.754 | 32 | −65.27925 | −0.020 | 0.0066 |
| VASP | r2scan+rvv10 | 500 | Ca2F6 | 11.754 | 48 | −65.31796 |  | 0.0133 |
| VASP | r2scan+rvv10 (spin) | 500 | Ca2F6 | 11.754 | 48 | −65.28390 |  | 0.0110 |
| VASP | r2scan+rvv10 (spin) | 500 | Ca2F6 | 11.754 | 48 | −65.28541 |  | 0.0081 |
| VASP | r2scan+rvv10 (spin) | 500 | Ca2F6 | 11.754 | 48 | −65.31796 |  | 0.0141 |
| VASP | r2scan+rvv10 (spin) | 500 | Ca4F12 | 11.754 | 42 | −130.63603 |  | 0.0121 |
| VASP | r2scan+rvv10 (spin) | 500 | Ca2F6 | 11.754 | 53 | −65.28646 |  | 0.0108 |
| VASP | r2scan+rvv10 (spin) | 500 | Ca4F12 | 11.754 | 28 | −130.64431 |  | 0.0169 |
| VASP | r2scan+rvv10 | 600 | Ca2F6 | 11.754 | 138 | −65.28955 | −0.586 | 0.0094 |
| VASP | r2scan+rvv10 (spin) | 500 | Ca1F2 | 13.533 | 10 | −30.16720 |  | 0.0000 |
| VASP | r2scan+rvv10 | 600 | Ca1F2 | 13.219 | 8 | −30.17696 | 0.033 | 0.0000 |
| VASP | r2scan+rvv10 | 600 | Ca1F2 | 13.219 | 29 | −30.17706 | 0.017 | 0.0000 |
| VASP | r2scan+rvv10 (spin) | 500 | Ca4F8 | 12.305 | 12 | −120.42224 |  | 0.0464 |
| VASP | r2scan+rvv10 | 600 | Ca4F8 | 12.062 | 10 | −120.42164 | −0.067 | 0.0078 |
| VASP | r2scan+rvv10 | 600 | Ca4F8 | 12.062 | 36 | −120.42181 | −0.007 | 0.0057 |
| VASP | r2scan+rvv10 (spin) | 500 | Ca2F4 | 15.940 | 12 | −59.77253 |  | 0.0643 |
| VASP | r2scan+rvv10 | 600 | Ca2F4 | 15.615 | 9 | −59.76114 | 0.026 | 0.0021 |
| VASP | r2scan+rvv10 | 600 | Ca2F4 | 15.615 | 33 | −59.76117 | 0.016 | 0.0021 |
| VASP | r2scan+rvv10 (spin) | 500 | Sr1Ca3F8 | 14.169 | 6 | −128.34777 |  | 0.0181 |
| VASP | r2scan+rvv10 | 600 | Sr1Ca3F8 | 13.904 | 4 | −128.38344 | −0.005 | 0.0003 |
| VASP | r2scan+rvv10 | 600 | Sr1Ca3F8 | 13.904 | 14 | −128.38399 | 0.003 | 0.0006 |
| VASP | r2scan+rvv10 (spin) | 500 | Na2Te1 | 31.950 | 8 | −35.13751 |  | 0.0000 |
| VASP | r2scan+rvv10 | 600 | Na2Te1 | 31.648 | 4 | −35.10225 | −0.007 | 0.0000 |
| VASP | r2scan+rvv10 | 600 | Na2Te1 | 31.648 | 16 | −35.14547 | −0.074 | 0.0000 |
| VASP | r2scan+rvv10 (spin) | 500 | Sr2Ca2F8 | 14.827 | 8 | −136.21226 |  | 0.0338 |
| VASP | r2scan+rvv10 | 600 | Sr2Ca2F8 | 14.576 | 5 | −136.20692 | −0.011 | 0.0008 |
| VASP | r2scan+rvv10 | 600 | Sr2Ca2F8 | 14.576 | 20 | −136.20676 | −0.002 | 0.0008 |
| VASP | r2scan+rvv10 (spin) | 500 | Sr4Ca1F10 | 15.673 | 8 | −182.09950 |  | 0.0230 |
| VASP | r2scan+rvv10 | 600 | Sr4Ca1F10 | 15.407 | 6 | −182.09729 | −0.002 | 0.0008 |
| VASP | r2scan+rvv10 | 600 | Sr4Ca1F10 | 15.407 | 18 | −182.09756 | −0.006 | 0.0009 |
